# Carrier masses: HfMo3F22, polymorph F1

The nominal charges in HfMo3F22 are Hf +4, Mo +6 and F -1.

Band edges (VASP, r²SCAN without spin–orbit coupling; interpolated by BoltzTraP2)
| State | Share that it stands for at 300 K | k-points | Valence top (eV) | Conduction bottom (eV) | Gap (eV) | Fit's miss at held-out points (meV) |
| --- | --- | --- | --- | --- | --- | --- |
| F1-1 | 1.00 | 68 | −2.393 | 1.682 | 4.075 | 1.0 |

Effective masses at 300 K and a net doping of 10¹⁷ per cm³, in mₑ (BoltzTraP2; the conductivity mass is the harmonic mean of three perpendicular axes; k and [u v w], a lattice direction within 8°, refer to the cell that was run, which may be oblique and unlike the conventional one, and directions in round brackets are Cartesian in its frame; ± is the largest change with a tenth of the k-points left out)
| State | Carriers | Edge's character in the run that relaxed the cell | Edge at k | Valleys there, with spin | Band's width (eV) | Conductivity mass | Lightest | Heaviest | Density-of-states mass |
| --- | --- | --- | --- | --- | --- | --- | --- | --- | --- |
| F1-1 | holes | F p 99% | (0.5, 0.5, 0.5) | 2 | 0.01 | over 30 | over 30 along (0.98, −0.20, 0.03) | over 30 along [0 0 1] | flat |
| F1-1 | electrons | Mo d 73%, F p 26% | (0.5, 0, 0) | 2 | 0.06 | over 30 | 26 along [1 0 0] | over 30 along [0 0 1] | flat |

The undoped crystal, with the gap for atoms at rest widened by 4.08 eV, as the dielectric-dependent hybrid of r²SCAN widens it
| State | T (K) | Gap (eV) | N_c (per cm³) | N_v (per cm³) | Carriers of each kind (per cm³) |
| --- | --- | --- | --- | --- | --- |
| F1-1 | 300 | 8.16 | 1.9×10²¹ | 4.1×10²¹ | 8.6×10⁻⁴⁸ |
| F1-1 | 600 | 8.16 | 6.4×10²¹ | 4.9×10²¹ | 3.1×10⁻¹³ |
| F1-1 | 900 | 8.16 | 1.1×10²² | 5.5×10²¹ | 0.11 |

No mobility from the Boltzmann equation
For holes: The holes' conductivity mass is over 3 electron masses, so they would go only about an atomic spacing between collisions, and band transport doesn't describe them.
For electrons: The electrons' conductivity mass is over 3 electron masses, so they would go only about an atomic spacing between collisions, and band transport doesn't describe them.

Wall time and hardware
VASP, r²SCAN, the density and the bands at 68 k-points, with their fit; 52 atoms; 5705 s on 16 CPUs (Intel Xeon @ 2.80GHz)
BoltzTraP2, four fits of the bands with their transport sums; 52 atoms; 48 s on 4 CPUs (AMD EPYC)
BoltzTraP2, one fit with the sums for the Hall factor; 52 atoms; 43 s on 16 CPUs (AMD EPYC)
